# The study of a defect for S2: RbXeF3

Its self-consistent runs, the preliminary ones and those for corrections included. Energies and band edges depend on the cutoff and k-points, and different programs and functionals share no zero. A gap that is reported also takes in k-points off these meshes
| Program | Functional | Cutoff (eV) | Cell | Å³/atom | k-points | Energy (eV) | Band edges on its mesh (eV) | Pressure (GPa) | Largest force (eV/Å) |
| --- | --- | --- | --- | --- | --- | --- | --- | --- | --- |
| Our DFT code | r2scan+rvv10 | 500 | Rb4Xe4F12 | 20.596 | 12 | −44460.21291 | 2.6514 4.4691 | −0.226 | 0.0753 |
| Our DFT code | r2scan+rvv10 | 500 | Rb4Xe4F12 | 20.529 | 12 | −44460.21457 | 2.6886 4.5331 | −0.001 | 0.0013 |
| Our DFT code | r2scan+rvv10 | 500 | Rb4Xe4F12 | 20.529 | 27 | −44460.21471 | 2.6886 4.5272 | −0.002 | 0.0013 |
| Our DFT code | r2scan (the frozen core as stored) | 500 | Rb4Xe4F12 | 20.529 | 12 | −44478.72898 | 2.7059 4.5578 | 0.913 | 0.0233 |
| Our DFT code | r2scan (the frozen core as stored) | 500 | Rb4Xe4F12 | 20.529 | 27 | −44478.72911 | 2.7059 4.5517 | 0.912 | 0.0233 |
| Our DFT code | r2scan (the frozen core as stored) | 500 | Rb4Xe4F12 | 20.529 | 27 | −44478.72911 | 2.7059 4.5517 |  |  |
| Our DFT code | hse06 (the frozen core as stored) | 500 | Rb4Xe4F12 | 20.529 | 12 | −44382.16835 | 1.7498 4.9562 |  |  |
| Our DFT code | r2scan (the frozen core as stored) | 500 | Rb4Xe4F12 | 20.529 | 22 | −44478.72915 | 2.7059 4.5578 | 0.912 | 0.0233 |
| VASP | r2scan | 420 | Rb4Xe4F12 | 20.529 | 22 | −215.98438 |  | −0.059 | 0.8233 |
| VASP | r2scan+rvv10 | 420 | Rb4Xe4F12 | 20.529 | 22 | −211.00278 |  | −0.880 | 0.8556 |
| Our DFT code | r2scan | 500 | Rb4Xe4F12 | 20.529 | 12 | −44478.72636 | 2.7070 4.5573 | 0.910 | 0.0260 |
| Our DFT code | r2scan | 500 | Rb4Xe4F12 | 20.529 | 27 | −44478.72649 | 2.7070 4.5512 | 0.910 | 0.0260 |
| Our DFT code | r2scan | 500 | Rb4Xe4F12 | 20.529 | 12 | −44478.72636 | 2.7069 4.5573 |  |  |
| Our DFT code | r2scan | 500 | Rb4Xe4F12 | 20.529 | 22 | −44478.72645 | 2.7070 4.5573 |  |  |
| VASP | r2scan+rvv10 | 420 | Al1 | 15.904 | 120 | −6.67245 |  | −0.493 | 0.0000 |
| VASP | r2scan+rvv10 | 420 | Rb1 | 94.471 | 35 | −13.64191 |  | −0.075 | 0.0000 |
| VASP | r2scan+rvv10 | 420 | Xe1 | 1529.880 | 1 | −23.36261 |  | −0.000 | 0.0000 |
| Our DFT code | r2scan+rvv10 (spin) | 500 | Rb1F1 | 22.331 | 16 | −4088.76425 | 1.5630 7.8227 | −0.735 | 0.0000 |
| Our DFT code | r2scan+rvv10 | 500 | Rb1F1 | 21.624 | 10 | −4088.76638 | 1.8088 8.2253 | 0.286 | 0.0000 |
| Our DFT code | r2scan+rvv10 | 500 | Rb1F1 | 21.624 | 45 | −4088.76635 | 1.8369 8.2253 | 0.286 | 0.0000 |
| Our DFT code | r2scan+rvv10 (spin) | 500 | Xe1Rb2F8 | 18.051 | 15 | −18434.53357 | 0.4223 3.8720 | −1.903 | 0.3374 |
| Our DFT code | r2scan+rvv10 | 500 | Xe1Rb2F8 | 15.915 | 11 | −18434.67323 | 1.7358 5.2322 | 0.016 | 0.0108 |
| Our DFT code | r2scan+rvv10 | 500 | Xe1Rb2F8 | 15.915 | 11 | −18434.67323 | 1.7357 5.2322 | 0.016 | 0.0107 |
| Our DFT code | r2scan+rvv10 | 500 | Xe1Rb2F8 | 15.915 | 48 | −18434.67328 | 1.7295 5.2322 | 0.016 | 0.0108 |
| Our DFT code | r2scan+rvv10 (spin) | 500 | Al5F30Rb15 | 16.714 | 6 | −76214.23532 | 1.7471 9.0453 | −0.452 | 0.0878 |
| Our DFT code | r2scan+rvv10 | 500 | Al5F30Rb15 | 16.538 | 6 | −76214.26153 | 1.7811 9.1876 | −0.002 | 0.0117 |
| Our DFT code | r2scan+rvv10 | 500 | Al5F30Rb15 | 16.538 | 9 | −76214.26151 | 1.7826 9.1876 | −0.002 | 0.0117 |

Its other runs
| Program | Run | Functional | Cutoff or basis | Atoms | k-mesh | Charge | Energy (eV) | Levels round the gap (eV) |
| --- | --- | --- | --- | --- | --- | --- | --- | --- |
| VASP | supercell | pbesol | 300 eV | 80 | one point |  | −216.41972 | −3.296 −3.264 −1.966 −1.946 |
| VASP | supercell | pbesol | 300 eV | 80 | one point | +1 | −226.17287 | −3.301 −3.238 −3.204 −3.031 |
| VASP | supercell | pbesol | 300 eV | 80 | one point | +1 | −228.65686 | −3.224 −3.137 −1.804 −1.759 |
| VASP | supercell | pbesol | 300 eV | 80 | one point | -1 | −232.57848 | −3.331 −2.172 −2.158 −1.917 |
| VASP | supercell | pbesol | 300 eV | 80 | one point | -1 | −233.78405 | −2.718 −2.687 −2.179 −2.032 |
| VASP | supercell | pbesol | 300 eV | 80 | one point | -1 | −233.15470 | −3.278 −2.365 −2.347 −1.986 |
| VASP | supercell | pbesol | 300 eV | 80 | one point | -1 | −233.81666 | −2.828 −2.674 −2.202 −2.051 |
| VASP | supercell | pbesol | 300 eV | 80 | one point |  | −230.92129 | −3.295 −2.694 −2.002 −1.859; −3.318 −3.294 −2.002 −1.923 |
| VASP | supercell | pbesol | 300 eV | 80 | one point |  | −230.60283 | −3.249 −2.151 −1.986 −1.841; −3.315 −3.245 −1.986 −1.841 |
| VASP | supercell | pbesol | 300 eV | 80 | one point |  | −230.92352 | −3.310 −2.731 −1.981 −1.838; −3.334 −3.310 −1.981 −1.956 |
| VASP | supercell | r2scan+rvv10 | 420 eV | 80 | one point |  | −844.45725 | −3.679 −3.651 −2.000 −1.988 |
| VASP | supercell | r2scan+rvv10 | 420 eV | 80 | one point | +1 | −836.46178 | −3.636 −3.551 −1.817 −1.760 |
| VASP | supercell | r2scan+rvv10 | 420 eV | 80 | one point | -1 | −840.61071 | −3.672 −2.415 −2.413 −1.968 |
| VASP | supercell | r2scan+rvv10 | 420 eV | 80 | one point |  | −839.10576 | −3.747 −3.421 −2.002 −1.842; −3.767 −3.746 −2.147 −2.002 |
